# A swap for S45: Co3Mo5F26

Its self-consistent runs, the preliminary ones and those for corrections included. Energies and band edges depend on the cutoff and k-points, and different programs and functionals share no zero. A gap that is reported also takes in k-points off these meshes
| Program | Functional | Cutoff (eV) | Cell | Å³/atom | k-points | Energy (eV) | Band edges on its mesh (eV) | Pressure (GPa) | Largest force (eV/Å) |
| --- | --- | --- | --- | --- | --- | --- | --- | --- | --- |
| Our DFT code | r2scan+rvv10 (spin) | 500 | Co3Mo5F26 | 12.358 | 14 | −61277.64604 | 6.5070 6.9512 | −0.502 | 0.2414 |
| Our DFT code | r2scan+rvv10 (spin) | 500 | Co3Mo5F26 | 12.302 | 26 | −61277.70734 |  | −0.009 | 0.0094 |
| Our DFT code | r2scan+rvv10 (spin) | 500 | Co3Mo5F26 | 12.302 | 68 | −61277.71027 |  | 0.004 | 0.0530 |
| Our DFT code | r2scan+rvv10 (spin) | 500 | Co3Mo5F26 | 12.302 | 56 | −61277.71024 |  | 0.005 | 0.0538 |
| Our DFT code | r2scan+rvv10 (spin) | 500 | Co6Mo10F52 | 12.302 | 7 | −122554.77503 |  | 0.656 | 0.0219 |
| Our DFT code | r2scan+rvv10 (spin) | 500 | Co6Mo10F52 | 12.302 | 7 | −122554.72088 |  | 0.623 | 0.2645 |
| Our DFT code | r2scan+rvv10 (spin) | 500 | Co6Mo10F52 | 12.302 | 7 | −122554.71074 |  | 0.715 | 0.1397 |
| Our DFT code | r2scan+rvv10 (spin) | 500 | Co6Mo10F52 | 12.302 | 7 | −122554.77504 |  | 0.656 | 0.0216 |
| Our DFT code | r2scan+rvv10 (spin) | 500 | Co6Mo10F52 | 12.302 | 7 | −122554.74692 |  | 0.641 | 0.0181 |
| Our DFT code | r2scan+rvv10 (spin) | 500 | Co6Mo10F52 | 12.302 | 7 | −122554.69614 |  | 0.605 | 0.2368 |
| Our DFT code | r2scan+rvv10 (spin) | 500 | Co6Mo10F52 | 12.302 | 7 | −122554.67609 |  | 0.702 | 0.1303 |
| Our DFT code | r2scan+rvv10 (spin) | 500 | Co6Mo10F52 | 12.302 | 7 | −122554.74693 |  | 0.641 | 0.0181 |
| Our DFT code | r2scan+rvv10 (spin) | 500 | Mo10Co6F52 | 12.302 | 7 | −122555.17243 |  | −0.031 | 0.0144 |
| Our DFT code | r2scan+rvv10 (spin) | 500 | Mo10Co6F52 | 12.302 | 7 | −122555.18954 | 6.4557 6.8497 | −0.083 | 0.1526 |
| Our DFT code | r2scan+rvv10 (spin) | 500 | Mo10Co6F52 | 12.302 | 7 | −122555.10730 | 6.4740 6.8668 | 0.023 | 0.1140 |
| Our DFT code | r2scan+rvv10 (spin) | 500 | Mo10Co6F52 | 12.302 | 7 | −122555.17243 |  | −0.031 | 0.0150 |
| Our DFT code | r2scan+rvv10 (spin) | 500 | Co3Mo5F26 | 12.302 | 13 | −61277.71025 | 6.5774 6.9729 | 0.004 | 0.0531 |
| Our DFT code | r2scan+rvv10 (spin) | 500 | Co3Mo5F26 | 12.302 | 56 | −61277.71024 | 6.5786 6.9711 |  |  |
| Our DFT code | r2scan+rvv10 (spin) | 500 | Co3Mo5F26 | 12.302 | 50 | −61277.70730 |  | −0.009 | 0.0097 |
